# Optical properties: KH2Pb2AuO4, polymorph S72

The nominal charges in KH2Pb2AuO4 are K +1, H +1, Pb +2, Au +1 and O -2.

Optical properties of KH2Pb2AuO4 in polymorph S72
Structure: S72 (P-1), 20 atoms
Method: independent electrons in r²SCAN+rVV10, shifted by 0.51 eV to HSE06's gap
Left out: excitons, local fields (not in the ±; a field response has them), transitions that need a phonon, spin–orbit coupling in the spectrum, bands over 25 eV up
Not converged: absorption just above the edge, and so its onset and a film's efficiency


VASP, diagonal of the static dielectric tensor before the shift (principal values and birefringence use the whole tensor)
     E(ev)        X           Y           Z
    0.000000    5.661429    5.043323    4.814455

VASP, HSE06's levels at the band edges (eV)
 k-point    15 :       0.0000    0.2500   -0.2500
  band No.  band energies     occupation
     85       1.0679      2.00000
     86       1.7713      2.00000
     87       5.4385      0.00000
     88       6.0019      0.00000
 k-point    16 :       0.4000    0.5000    0.0000
  band No.  band energies     occupation
     85       1.1866      2.00000
     86       1.6068      2.00000
     87       4.4101      0.00000
     88       4.9960      0.00000

Direct transitions in r²SCAN+rVV10, with oscillator strengths f along x, y, z
lowest: 2.221 eV at (0.4, 0.5, 0), (O p 62%, Au d 17% and Pb s 13%) → (O p 30%, Pb p 23%, Au p 20% and Pb s 12%), f = 0.0471, 0.0001, 0.0016
lowest with f ≥ 0.05: 2.312 eV at (-0.312, 0.5, 0.167), (O p 58%, Au d 20% and Pb s 14%) → (O p 30%, Pb p 24%, Au p 20% and Pb s 11%), f = 0.0823, 0.0000, 0.0001

First and highest prominent peaks of the mean ε₂ below 13 eV
3.94 eV: 5.30, O p → Pb p 16% and O p → O p 12%
5.18 eV: 5.71, O p → Pb p 17% and O p → O p 15%

Colour of daylight after 10 µm (CIELAB)
after the shift: L* 100, a* -17, b* 37
with no shift: L* 76, a* 48, b* 130

Values (± is the change between k-meshes, and at least the last digit)
Gap in r²SCAN+rVV10 (eV): 2.13
Gap in HSE06 (eV): 2.64 ± 0.03
Least direct gap after the shift (eV): 2.73 ± 0.03
Gap in HSE06 with r²SCAN's spin–orbit change (eV): 2.54 ± 0.03
Mean electronic permittivity after the shift: 4.82 ± 0.02
Most that the missing bands could add to it, by the sum rule: 0.53
Mean permittivity with no shift: 5.17
Mean index at 589 nm: 2.347 ± 0.009
Birefringence at 589 nm without local fields: 0.287 ± 0.006
Abbe number: 9 ± 1
Energy at which absorption first reaches 1 per µm (eV): 2.84 ± 0.07
Absorption 0.5 eV above the least direct gap (1/µm): 13.1 ± 5.3
Exciton's radius in the hydrogen model (Å): 3.5 (under the model's least radius, 8; binding: no value)
Ideal solar efficiency of a 500 nm film (%): 6.1 ± 0.6
Solar limit of a perfect absorber with the same gap (%): 9.9 ± 0.6


mean index at 589 nm: 2.380, not 2.347 (1% more)
local fields are still left out, and the other values, tables and pictures keep the first bands
wall time: 275 s on 16 CPU cores (Intel(R) Xeon(R) Processor @ 2.80GHz)

Wall time and hardware
Rough PBE steps, only to start the orbitals (for the spectrum), in VASP at 600 eV, 20 atoms of S72 (P-1), 22 k-points, 104 bands: 93 s on 16 CPU cores (AMD EPYC)
r²SCAN+rVV10, self-consistent (for the spectrum), in VASP at 600 eV, 20 atoms of S72 (P-1), 22 k-points, 104 bands: 221 s on 16 CPU cores (AMD EPYC)
r²SCAN+rVV10, dielectric function at the held density (for the spectrum), in VASP at 600 eV, 20 atoms of S72 (P-1), 30 k-points, 192 bands: 330 s on 16 CPU cores (AMD EPYC)
r²SCAN+rVV10, dielectric function at the held density (for the spectrum), in VASP at 600 eV, 20 atoms of S72 (P-1), 84 k-points, 192 bands: 982 s on 16 CPU cores (AMD EPYC)
r²SCAN+rVV10, dipoles at single k-points at the held density (for the spectrum), in VASP at 600 eV, 20 atoms of S72 (P-1), 4 k-points, 112 bands: 50 s on 16 CPU cores (AMD EPYC)
Rough PBE steps, only to start the orbitals (for HSE06's gap), in VASP at 500 eV, 20 atoms of S72 (P-1), 14 k-points, 104 bands: 55 s on 16 CPU cores (AMD EPYC)
r²SCAN, self-consistent (for HSE06's gap), in VASP at 500 eV, 20 atoms of S72 (P-1), 14 k-points, 104 bands: 74 s on 16 CPU cores (AMD EPYC)
r²SCAN, continued with the band edges' points (for HSE06's gap), in VASP at 500 eV, 20 atoms of S72 (P-1), 16 k-points, 104 bands: 89 s on 16 CPU cores (AMD EPYC)
HSE06, self-consistent from converged r²SCAN orbitals (for HSE06's gap), in VASP at 500 eV, 20 atoms of S72 (P-1), 16 k-points, 96 bands: 3934 s on 16 CPU cores (AMD EPYC)
Rough PBE steps, only to start the orbitals (for the error bar of HSE06's gap), in VASP at 500 eV, 20 atoms of S72 (P-1), 4 k-points, 104 bands: 25 s on 16 CPU cores (AMD EPYC)
r²SCAN, self-consistent (for the error bar of HSE06's gap), in VASP at 500 eV, 20 atoms of S72 (P-1), 4 k-points, 104 bands: 35 s on 16 CPU cores (AMD EPYC)
r²SCAN, continued with the band edges' points (for the error bar of HSE06's gap), in VASP at 500 eV, 20 atoms of S72 (P-1), 6 k-points, 104 bands: 53 s on 16 CPU cores (AMD EPYC)
HSE06, self-consistent from converged r²SCAN orbitals (for the error bar of HSE06's gap), in VASP at 500 eV, 20 atoms of S72 (P-1), 6 k-points, 96 bands: 465 s on 16 CPU cores (AMD EPYC)
Rough PBE steps, only to start the orbitals (for the spin–orbit change), in VASP at 500 eV, 20 atoms of S72 (P-1), 4 k-points, 104 bands: 23 s on 16 CPU cores (AMD EPYC)
r²SCAN, self-consistent (for the spin–orbit change), in VASP at 500 eV, 20 atoms of S72 (P-1), 4 k-points, 104 bands: 31 s on 16 CPU cores (AMD EPYC)
r²SCAN, continued with the band edges' points (for the spin–orbit change), in VASP at 500 eV, 20 atoms of S72 (P-1), 6 k-points, 104 bands: 53 s on 16 CPU cores (AMD EPYC)
Rough PBE steps, only to start the orbitals of spinors (for the spin–orbit change), in VASP at 500 eV, 20 atoms of S72 (P-1), 4 k-points, 208 bands: 83 s on 16 CPU cores (AMD EPYC)
r²SCAN with spin–orbit coupling, self-consistent (for the spin–orbit change), in VASP at 500 eV, 20 atoms of S72 (P-1), 4 k-points, 208 bands: 214 s on 16 CPU cores (AMD EPYC)
r²SCAN with spin–orbit coupling, continued with the band edges' points (for the spin–orbit change), in VASP at 500 eV, 20 atoms of S72 (P-1), 6 k-points, 208 bands: 182 s on 16 CPU cores (AMD EPYC)

Further known sources of error: the limited number of empty bands.
